# A search for the whole electrode reaction for S95: Fr5Hg

Its self-consistent runs, the preliminary ones and those for corrections included. Energies and band edges depend on the cutoff and k-points, and different programs and functionals share no zero
| Program | Functional | Cutoff (eV) | Cell | Å³/atom | k-points | Energy (eV) | Pressure (GPa) | Largest force (eV/Å) |
| --- | --- | --- | --- | --- | --- | --- | --- | --- |
| VASP | r2scan+rvv10 (spin) | 500 | Fr2Hg2 | 51.696 | 9 | −222.05722 |  | 0.0359 |
| VASP | r2scan+rvv10 (spin) | 600 | Fr2Hg2 | 48.499 | 13 | −222.12457 | 0.009 | 0.0180 |
| VASP | r2scan+rvv10 (spin) | 500 | Fr2Hg2 | 48.499 | 36 | −222.14881 |  | 0.0487 |
| VASP | r2scan+rvv10 | 500 | Fr2Hg2 | 48.499 | 36 | −222.14882 |  | 0.0493 |
| VASP | r2scan+rvv10 | 600 | Fr2Hg2 | 48.499 | 160 | −222.14703 | 0.008 | 0.0117 |
| VASP | r2scan+rvv10 (spin) | 500 | Fr5Hg6 | 49.144 | 8 | −604.28242 |  | 0.0349 |
| VASP | r2scan+rvv10 | 600 | Fr5Hg6 | 46.005 | 9 | −604.43339 | 0.008 | 0.0056 |
| VASP | r2scan+rvv10 (spin) | 500 | Fr5Hg6 | 46.005 | 18 | −604.28290 |  | 0.0284 |
| VASP | r2scan+rvv10 | 500 | Fr5Hg6 | 46.005 | 18 | −604.28290 |  | 0.0280 |
| VASP | r2scan+rvv10 | 600 | Fr5Hg6 | 46.005 | 33 | −604.29092 | 0.116 | 0.0209 |
| VASP | r2scan+rvv10 (spin) | 500 | Fr15Hg1 | 114.070 | 4 | −976.90122 |  | 0.0145 |
| VASP | r2scan+rvv10 (spin) | 600 | Fr15Hg1 | 103.283 | 4 | −977.01577 | −0.005 | 0.0201 |
| VASP | r2scan+rvv10 (spin) | 600 | Fr15Hg1 | 103.692 | 4 | −977.05297 | 0.003 | 0.0267 |
| VASP | r2scan+rvv10 | 500 | Fr15Hg1 | 103.692 | 6 | −977.13867 |  | 0.0252 |
| VASP | r2scan+rvv10 (spin) | 500 | Fr15Hg1 | 103.692 | 6 | −977.19253 |  | 0.0282 |
| VASP | r2scan+rvv10 (spin) | 600 | Fr15Hg1 | 103.692 | 8 | −977.17676 | 0.003 | 0.0297 |
| VASP | r2scan+rvv10 (spin) | 500 | Fr3Hg4 | 47.810 | 8 | −382.14844 |  | 0.0328 |
| VASP | r2scan+rvv10 | 600 | Fr3Hg4 | 45.212 | 9 | −382.14922 | −0.012 | 0.0159 |
| VASP | r2scan+rvv10 (spin) | 500 | Fr3Hg4 | 45.212 | 21 | −382.12985 |  | 0.0495 |
| VASP | r2scan+rvv10 | 500 | Fr3Hg4 | 45.212 | 21 | −382.12985 |  | 0.0496 |
| VASP | r2scan+rvv10 | 600 | Fr3Hg4 | 45.212 | 40 | −382.14958 | 0.086 | 0.0425 |
| VASP | r2scan+rvv10 (spin) | 500 | Fr12Hg1 | 111.004 | 3 | −791.44458 |  | 0.0209 |
| VASP | r2scan+rvv10 | 600 | Fr12Hg1 | 99.044 | 3 | −791.53409 | 0.007 | 0.0080 |
| VASP | r2scan+rvv10 | 600 | Fr12Hg1 | 99.044 | 7 | −791.51242 | −0.019 | 0.0100 |
| VASP | r2scan+rvv10 (spin) | 500 | Fr8Hg1 | 110.730 | 3 | −544.02886 |  | 0.0257 |
| VASP | r2scan+rvv10 (spin) | 600 | Fr8Hg1 | 96.955 | 6 | −544.09872 | 0.007 | 0.0029 |
| VASP | r2scan+rvv10 | 500 | Fr8Hg1 | 96.955 | 11 | −543.99184 |  | 0.0133 |
| VASP | r2scan+rvv10 (spin) | 500 | Fr8Hg1 | 96.955 | 11 | −544.03030 |  | 0.0153 |
| VASP | r2scan+rvv10 (spin) | 600 | Fr8Hg1 | 96.955 | 15 | −544.02910 | 0.024 | 0.0252 |
| VASP | r2scan+rvv10 (spin) | 600 | Fr8Hg1 | 96.955 | 15 | −544.06703 | −0.014 | 0.0175 |
| VASP | r2scan+rvv10 (spin) | 500 | Fr2Hg4 | 40.159 | 8 | −320.05220 |  | 0.0388 |
| VASP | r2scan+rvv10 | 600 | Fr2Hg4 | 37.866 | 11 | −320.15259 | 0.046 | 0.0025 |
| VASP | r2scan+rvv10 (spin) | 500 | Fr2Hg4 | 37.866 | 24 | −320.11385 |  | 0.0195 |
| VASP | r2scan+rvv10 | 500 | Fr2Hg4 | 37.866 | 24 | −320.11385 |  | 0.0193 |
| VASP | r2scan+rvv10 | 600 | Fr2Hg4 | 37.866 | 51 | −320.16029 | 0.068 | 0.0199 |
| VASP | r2scan+rvv10 (spin) | 500 | Fr6Hg1 | 102.794 | 4 | −420.64041 |  | 0.0206 |
| VASP | r2scan+rvv10 | 600 | Fr6Hg1 | 91.585 | 4 | −420.63710 | −0.001 | 0.0060 |
| VASP | r2scan+rvv10 | 600 | Fr6Hg1 | 91.585 | 18 | −420.56756 | −0.002 | 0.0065 |
| VASP | r2scan+rvv10 (spin) | 500 | Fr4Hg4 | 49.991 | 10 | −444.20758 |  | 0.1300 |
| VASP | r2scan+rvv10 | 600 | Fr4Hg4 | 47.710 | 14 | −444.27914 | 0.031 | 0.0191 |
| VASP | r2scan+rvv10 (spin) | 500 | Fr4Hg4 | 47.710 | 37 | −444.25839 |  | 0.0260 |
| VASP | r2scan+rvv10 | 500 | Fr4Hg4 | 47.710 | 37 | −444.25839 |  | 0.0268 |
| VASP | r2scan+rvv10 | 600 | Fr4Hg4 | 47.710 | 76 | −444.28886 | 0.039 | 0.0253 |
| VASP | r2scan+rvv10 (spin) | 500 | Fr4Hg6 | 43.491 | 8 | −542.12706 |  | 0.0375 |
| VASP | r2scan+rvv10 | 600 | Fr4Hg6 | 40.584 | 8 | −542.30122 | −0.005 | 0.0132 |
| VASP | r2scan+rvv10 | 600 | Fr4Hg6 | 40.957 | 10 | −542.19500 | −0.007 | 0.0071 |
| VASP | r2scan+rvv10 | 600 | Fr4Hg6 | 40.888 | 10 | −542.19518 | 0.007 | 0.0099 |
| VASP | r2scan+rvv10 (spin) | 500 | Fr4Hg6 | 40.888 | 18 | −542.08200 |  | 0.0376 |
| VASP | r2scan+rvv10 | 500 | Fr4Hg6 | 40.888 | 18 | −542.08200 |  | 0.0420 |
| VASP | r2scan+rvv10 | 600 | Fr4Hg6 | 40.888 | 34 | −542.12988 | 0.152 | 0.0350 |
| VASP | r2scan+rvv10 (spin) | 500 | Fr7Hg1 | 99.081 | 4 | −482.02816 |  | 0.0608 |
| VASP | r2scan+rvv10 (spin) | 600 | Fr7Hg1 | 92.888 | 4 | −482.12800 | 0.025 | 0.0172 |
| VASP | r2scan+rvv10 (spin) | 600 | Fr7Hg1 | 92.950 | 4 | −482.12788 | 0.025 | 0.0182 |
| VASP | r2scan+rvv10 | 500 | Fr7Hg1 | 92.950 | 8 | −482.11559 |  | 0.0265 |
| VASP | r2scan+rvv10 (spin) | 500 | Fr7Hg1 | 92.950 | 8 | −482.12687 |  | 0.0216 |
| VASP | r2scan+rvv10 (spin) | 600 | Fr7Hg1 | 92.950 | 12 | −482.13137 | 0.046 | 0.0231 |
| VASP | r2scan+rvv10 (spin) | 500 | Fr5Hg4 | 59.162 | 6 | −505.90488 |  | 0.1305 |
| VASP | r2scan+rvv10 | 600 | Fr5Hg4 | 52.276 | 9 | −506.11732 | 0.002 | 0.0236 |
| VASP | r2scan+rvv10 | 600 | Fr5Hg4 | 52.304 | 9 | −506.11770 | −0.001 | 0.0070 |
| VASP | r2scan+rvv10 (spin) | 500 | Fr5Hg4 | 52.304 | 18 | −506.11391 |  | 0.0322 |
| VASP | r2scan+rvv10 | 500 | Fr5Hg4 | 52.304 | 18 | −506.11391 |  | 0.0320 |
| VASP | r2scan+rvv10 | 600 | Fr5Hg4 | 52.304 | 36 | −506.13261 | 0.030 | 0.0203 |
| VASP | r2scan+rvv10 (spin) | 500 | Fr3Hg2 | 59.649 | 8 | −283.93413 |  | 0.1999 |
| VASP | r2scan+rvv10 | 600 | Fr3Hg2 | 54.178 | 11 | −284.00523 | −0.010 | 0.0056 |
| VASP | r2scan+rvv10 (spin) | 500 | Fr3Hg2 | 54.178 | 24 | −284.00164 |  | 0.0237 |
| VASP | r2scan+rvv10 | 500 | Fr3Hg2 | 54.178 | 24 | −284.00162 |  | 0.0242 |
| VASP | r2scan+rvv10 | 600 | Fr3Hg2 | 54.178 | 38 | −284.02448 | −0.010 | 0.0114 |
| VASP | r2scan+rvv10 (spin) | 500 | Hg10Fr12 | 56.712 | 4 | −1233.90533 |  | 0.1238 |
| VASP | r2scan+rvv10 | 600 | Hg10Fr12 | 51.625 | 6 | −1234.34666 | −0.011 | 0.0134 |
| VASP | r2scan+rvv10 (spin) | 500 | Hg10Fr12 | 51.625 | 12 | −1234.23675 |  | 0.0392 |
| VASP | r2scan+rvv10 | 500 | Hg10Fr12 | 51.625 | 12 | −1234.23675 |  | 0.0398 |
| VASP | r2scan+rvv10 | 600 | Hg10Fr12 | 51.625 | 12 | −1234.28630 | 0.009 | 0.0485 |
| VASP | r2scan+rvv10 (spin) | 500 | Fr4Hg2 | 72.724 | 10 | −345.94769 |  | 0.1156 |
| VASP | r2scan+rvv10 | 600 | Fr4Hg2 | 64.646 | 13 | −346.12334 | 0.015 | 0.0140 |
| VASP | r2scan+rvv10 | 600 | Fr4Hg2 | 64.510 | 13 | −346.12353 | 0.007 | 0.0133 |
| VASP | r2scan+rvv10 (spin) | 500 | Fr4Hg2 | 64.510 | 37 | −346.05691 |  | 0.0256 |
| VASP | r2scan+rvv10 | 500 | Fr4Hg2 | 64.510 | 37 | −346.05540 |  | 0.0254 |
| VASP | r2scan+rvv10 | 600 | Fr4Hg2 | 64.510 | 74 | −346.07453 | 0.051 | 0.0136 |
| VASP | r2scan+rvv10 (spin) | 500 | Li3Hg1 | 17.050 | 12 | −61.99606 |  | 0.0000 |
| VASP | r2scan+rvv10 | 600 | Li3Hg1 | 17.019 | 18 | −61.98620 | 0.031 | 0.0000 |
| VASP | r2scan+rvv10 | 600 | Li3Hg1 | 17.032 | 18 | −61.98630 | 0.006 | 0.0000 |
| VASP | r2scan+rvv10 | 600 | Li3Hg1 | 17.032 | 163 | −61.97767 | −0.163 | 0.0000 |
| VASP | r2scan+rvv10 (spin) | 500 | Li8Hg3 | 17.128 | 12 | −181.77611 |  | 0.1103 |
| VASP | r2scan+rvv10 | 600 | Li8Hg3 | 16.979 | 18 | −181.81808 | −0.010 | 0.0101 |
| VASP | r2scan+rvv10 | 600 | Li8Hg3 | 16.979 | 82 | −181.75241 | −0.035 | 0.0417 |
| VASP | r2scan+rvv10 (spin) | 500 | Li3Hg1 | 17.159 | 8 | −61.88620 |  | 0.0000 |
| VASP | r2scan+rvv10 (spin) | 600 | Li3Hg1 | 16.939 | 10 | −61.95805 | −0.002 | 0.0000 |
| VASP | r2scan+rvv10 | 500 | Li3Hg1 | 16.939 | 20 | −61.95813 |  | 0.0000 |
| VASP | r2scan+rvv10 (spin) | 500 | Li3Hg1 | 16.939 | 20 | −61.95813 |  | 0.0000 |
| VASP | r2scan+rvv10 (spin) | 600 | Li3Hg1 | 16.939 | 72 | −61.99147 | −0.078 | 0.0000 |
| VASP | r2scan+rvv10 (spin) | 500 | Fr2 | 120.883 | 8 | −123.83159 |  | 0.0000 |
| VASP | r2scan+rvv10 | 600 | Fr2 | 114.678 | 18 | −123.84786 | 0.009 | 0.0000 |
| VASP | r2scan+rvv10 | 600 | Fr2 | 114.678 | 56 | −123.83460 | −0.013 | 0.0000 |
| VASP | r2scan+rvv10 (spin) | 500 | Li5Hg2 | 17.435 | 18 | −119.80664 |  | 0.1329 |
| VASP | r2scan+rvv10 | 600 | Li5Hg2 | 17.024 | 23 | −119.75471 | −0.012 | 0.0024 |
| VASP | r2scan+rvv10 | 600 | Li5Hg2 | 17.024 | 113 | −119.77418 | −0.090 | 0.0535 |
